# Phonons of S17 in DFT: Cs3K4Hg9Au2Cl27

Calculated with VASP (r²SCAN+rVV10) and phonopy.

## The displacements

| Run | Atom | Displacement (Å) | Energy above the undisplaced cell (meV) | Restoring force over displacement (eV/Å²) | Electronic steps |
| --- | --- | --- | --- | --- | --- |
| 1 | Cl 1 | 0.0010 −0.0200 0.0000 | 0.50 | 2.938 | 11 |
| 2 | Cl 1 | −0.0200 0.0000 −0.0001 | −0.20 | 1.992 | 11 |
| 3 | Cl 1 | 0.0031 0.0041 −0.0193 | 0.99 | 2.914 | 11 |
| 4 | Cl 2 | 0.0010 −0.0200 0.0000 | 0.71 | 3.549 | 11 |
| 5 | Cl 2 | −0.0200 0.0000 −0.0001 | 0.28 | 1.445 | 9 |
| 6 | Cl 2 | 0.0031 0.0041 −0.0193 | 0.42 | 2.033 | 9 |
| 7 | Cl 3 | 0.0010 −0.0200 0.0000 | 1.67 | 7.452 | 11 |
| 8 | Cl 3 | −0.0200 0.0000 −0.0001 | 0.85 | 5.760 | 11 |
| 9 | Cl 3 | 0.0031 0.0041 −0.0193 | −0.05 | 2.617 | 11 |
| 10 | Cl 4 | 0.0010 −0.0200 0.0000 | −0.75 | 1.469 | 11 |
| 11 | Cl 4 | −0.0200 0.0000 −0.0001 | 1.78 | 7.055 | 11 |
| 12 | Cl 4 | 0.0031 0.0041 −0.0193 | 1.00 | 3.530 | 11 |
| 13 | Cl 5 | 0.0010 −0.0200 0.0000 | −0.23 | 0.950 | 11 |
| 14 | Cl 5 | −0.0200 0.0000 −0.0001 | 1.52 | 7.217 | 11 |
| 15 | Cl 5 | 0.0031 0.0041 −0.0193 | 1.03 | 3.254 | 10 |
| 16 | Cl 6 | 0.0010 −0.0200 0.0000 | 1.54 | 7.478 | 11 |
| 17 | Cl 6 | −0.0200 0.0000 −0.0001 | 0.91 | 5.296 | 9 |
| 18 | Cl 6 | 0.0031 0.0041 −0.0193 | −0.02 | 2.528 | 11 |
| 19 | Cl 7 | 0.0010 −0.0200 0.0000 | 1.32 | 1.558 | 9 |
| 20 | Cl 7 | −0.0200 0.0000 −0.0001 | 1.23 | 7.572 | 9 |
| 21 | Cl 7 | 0.0031 0.0041 −0.0193 | 0.48 | 3.676 | 11 |
| 22 | Cl 8 | 0.0010 −0.0200 0.0000 | 0.61 | 3.183 | 11 |
| 23 | Cl 8 | −0.0200 0.0000 −0.0001 | 1.18 | 7.115 | 11 |
| 24 | Cl 8 | 0.0031 0.0041 −0.0193 | 0.50 | 3.551 | 11 |
| 25 | Cl 9 | 0.0010 −0.0200 0.0000 | 0.44 | 3.337 | 11 |
| 26 | Cl 9 | −0.0200 0.0000 −0.0001 | 1.52 | 6.853 | 9 |
| 27 | Cl 9 | 0.0031 0.0041 −0.0193 | 0.36 | 3.410 | 11 |
| 28 | Cl 10 | 0.0010 −0.0200 0.0000 | 0.91 | 3.376 | 11 |
| 29 | Cl 10 | −0.0200 0.0000 −0.0001 | 1.11 | 6.530 | 9 |
| 30 | Cl 10 | 0.0031 0.0041 −0.0193 | 1.01 | 3.487 | 9 |
| 31 | Cl 11 | 0.0010 −0.0200 0.0000 | 0.64 | 3.159 | 11 |
| 32 | Cl 11 | −0.0200 0.0000 −0.0001 | 1.60 | 6.934 | 11 |
| 33 | Cl 11 | 0.0031 0.0041 −0.0193 | 0.98 | 3.712 | 11 |
| 34 | Cl 12 | 0.0010 −0.0200 0.0000 | 0.66 | 2.879 | 11 |
| 35 | Cl 12 | −0.0200 0.0000 −0.0001 | 0.96 | 1.895 | 9 |
| 36 | Cl 12 | 0.0031 0.0041 −0.0193 | 0.17 | 3.016 | 11 |
| 37 | Cl 13 | 0.0010 −0.0200 0.0000 | −0.17 | 1.987 | 11 |
| 38 | Cl 13 | −0.0200 0.0000 −0.0001 | 1.52 | 7.469 | 9 |
| 39 | Cl 13 | 0.0031 0.0041 −0.0193 | 0.73 | 2.332 | 9 |
| 40 | Cl 14 | 0.0010 −0.0200 0.0000 | 0.57 | 2.213 | 11 |
| 41 | Cl 14 | −0.0200 0.0000 −0.0001 | 3.40 | 11.347 | 11 |
| 42 | Cl 14 | 0.0031 0.0041 −0.0193 | 0.09 | 1.089 | 11 |
| 43 | Cl 15 | 0.0010 −0.0200 0.0000 | 0.15 | 2.458 | 11 |
| 44 | Cl 15 | −0.0200 0.0000 −0.0001 | 1.49 | 7.742 | 11 |
| 45 | Cl 15 | 0.0031 0.0041 −0.0193 | 0.83 | 2.913 | 10 |
| 46 | Cl 16 | 0.0010 −0.0200 0.0000 | 0.28 | 2.159 | 11 |
| 47 | Cl 16 | −0.0200 0.0000 −0.0001 | 1.33 | 12.230 | 9 |
| 48 | Cl 16 | 0.0031 0.0041 −0.0193 | 0.29 | 1.093 | 11 |
| 49 | Cl 17 | 0.0010 −0.0200 0.0000 | 0.03 | 2.253 | 11 |
| 50 | Cl 17 | −0.0200 0.0000 −0.0001 | 0.81 | 7.506 | 11 |
| 51 | Cl 17 | 0.0031 0.0041 −0.0193 | 0.72 | 3.813 | 10 |
| 52 | Cl 18 | 0.0010 −0.0200 0.0000 | 1.28 | 1.434 | 11 |
| 53 | Cl 18 | −0.0200 0.0000 −0.0001 | 1.14 | 7.550 | 11 |
| 54 | Cl 18 | 0.0031 0.0041 −0.0193 | 0.43 | 3.554 | 11 |
| 55 | Cl 19 | 0.0010 −0.0200 0.0000 | 0.97 | 2.157 | 9 |
| 56 | Cl 19 | −0.0200 0.0000 −0.0001 | 0.82 | 1.515 | 11 |
| 57 | Cl 19 | 0.0031 0.0041 −0.0193 | −0.36 | 1.995 | 11 |
| 58 | Cl 20 | 0.0010 −0.0200 0.0000 | 1.24 | 7.069 | 11 |
| 59 | Cl 20 | −0.0200 0.0000 −0.0001 | 1.38 | 5.505 | 9 |
| 60 | Cl 20 | 0.0031 0.0041 −0.0193 | 1.10 | 2.629 | 11 |
| 61 | Cl 21 | 0.0010 −0.0200 0.0000 | −0.05 | 2.371 | 9 |
| 62 | Cl 21 | −0.0200 0.0000 −0.0001 | −0.20 | 1.628 | 9 |
| 63 | Cl 21 | 0.0031 0.0041 −0.0193 | 1.17 | 2.022 | 11 |
| 64 | Cl 22 | 0.0010 −0.0200 0.0000 | 0.86 | 2.174 | 11 |
| 65 | Cl 22 | −0.0200 0.0000 −0.0001 | 2.11 | 7.204 | 9 |
| 66 | Cl 22 | 0.0031 0.0041 −0.0193 | 0.80 | 3.813 | 11 |
| 67 | Cl 23 | 0.0010 −0.0200 0.0000 | −0.71 | 1.503 | 11 |
| 68 | Cl 23 | −0.0200 0.0000 −0.0001 | 1.79 | 7.119 | 11 |
| 69 | Cl 23 | 0.0031 0.0041 −0.0193 | 0.96 | 3.665 | 11 |
| 70 | Cl 24 | 0.0010 −0.0200 0.0000 | 1.36 | 7.050 | 11 |
| 71 | Cl 24 | −0.0200 0.0000 −0.0001 | 1.16 | 5.045 | 11 |
| 72 | Cl 24 | 0.0031 0.0041 −0.0193 | 1.03 | 2.485 | 9 |
| 73 | Cl 25 | 0.0010 −0.0200 0.0000 | 0.62 | 0.968 | 11 |
| 74 | Cl 25 | −0.0200 0.0000 −0.0001 | 1.47 | 7.680 | 11 |
| 75 | Cl 25 | 0.0031 0.0041 −0.0193 | 0.28 | 3.273 | 9 |
| 76 | Cl 26 | 0.0010 −0.0200 0.0000 | 0.94 | 1.867 | 9 |
| 77 | Cl 26 | −0.0200 0.0000 −0.0001 | 1.59 | 7.967 | 9 |
| 78 | Cl 26 | 0.0031 0.0041 −0.0193 | 0.19 | 2.321 | 11 |
| 79 | Cl 27 | 0.0010 −0.0200 0.0000 | 0.85 | 2.424 | 9 |
| 80 | Cl 27 | −0.0200 0.0000 −0.0001 | 1.72 | 8.232 | 10 |
| 81 | Cl 27 | 0.0031 0.0041 −0.0193 | 0.31 | 2.861 | 9 |
| 82 | K 28 | 0.0010 −0.0200 0.0000 | 0.44 | 2.116 | 11 |
| 83 | K 28 | −0.0200 0.0000 −0.0001 | 0.44 | 1.236 | 10 |
| 84 | K 28 | 0.0031 0.0041 −0.0193 | 0.54 | 1.635 | 10 |
| 85 | K 29 | 0.0010 −0.0200 0.0000 | 0.40 | 2.070 | 10 |
| 86 | K 29 | −0.0200 0.0000 −0.0001 | 0.06 | 1.230 | 11 |
| 87 | K 29 | 0.0031 0.0041 −0.0193 | 0.12 | 1.662 | 10 |
| 88 | K 30 | 0.0010 −0.0200 0.0000 | 0.36 | 1.635 | 10 |
| 89 | K 30 | −0.0200 0.0000 −0.0001 | 0.45 | 1.372 | 9 |
| 90 | K 30 | 0.0031 0.0041 −0.0193 | 0.58 | 1.877 | 9 |
| 91 | K 31 | 0.0010 −0.0200 0.0000 | 0.29 | 1.628 | 9 |
| 92 | K 31 | −0.0200 0.0000 −0.0001 | 0.09 | 1.353 | 9 |
| 93 | K 31 | 0.0031 0.0041 −0.0193 | 0.19 | 1.876 | 9 |
| 94 | Cs 32 | 0.0010 −0.0200 0.0000 | 0.28 | 1.399 | 9 |
| 95 | Cs 32 | −0.0200 0.0000 −0.0001 | 0.34 | 1.753 | 11 |
| 96 | Cs 32 | 0.0031 0.0041 −0.0193 | 0.67 | 3.411 | 10 |
| 97 | Cs 33 | 0.0010 −0.0200 0.0000 | 0.29 | 1.527 | 10 |
| 98 | Cs 33 | −0.0200 0.0000 −0.0001 | 0.25 | 1.714 | 9 |
| 99 | Cs 33 | 0.0031 0.0041 −0.0193 | 0.33 | 1.934 | 10 |
| 100 | Cs 34 | 0.0010 −0.0200 0.0000 | 0.30 | 1.517 | 9 |
| 101 | Cs 34 | −0.0200 0.0000 −0.0001 | 0.44 | 1.729 | 9 |
| 102 | Cs 34 | 0.0031 0.0041 −0.0193 | 0.43 | 1.917 | 11 |
| 103 | Au 35 | 0.0010 −0.0200 0.0000 | 2.63 | 12.826 | 10 |
| 104 | Au 35 | −0.0200 0.0000 −0.0001 | 1.90 | 9.938 | 10 |
| 105 | Au 35 | 0.0031 0.0041 −0.0193 | 0.94 | 4.833 | 9 |
| 106 | Au 36 | 0.0010 −0.0200 0.0000 | 2.52 | 12.825 | 11 |
| 107 | Au 36 | −0.0200 0.0000 −0.0001 | 2.11 | 9.838 | 10 |
| 108 | Au 36 | 0.0031 0.0041 −0.0193 | 0.97 | 4.881 | 11 |
| 109 | Hg 37 | 0.0010 −0.0200 0.0000 | 1.17 | 6.006 | 10 |
| 110 | Hg 37 | −0.0200 0.0000 −0.0001 | 2.64 | 11.712 | 9 |
| 111 | Hg 37 | 0.0031 0.0041 −0.0193 | 0.46 | 4.220 | 11 |
| 112 | Hg 38 | 0.0010 −0.0200 0.0000 | 0.16 | 1.925 | 10 |
| 113 | Hg 38 | −0.0200 0.0000 −0.0001 | 2.51 | 13.946 | 11 |
| 114 | Hg 38 | 0.0031 0.0041 −0.0193 | 0.92 | 5.515 | 10 |
| 115 | Hg 39 | 0.0010 −0.0200 0.0000 | 0.93 | 1.902 | 11 |
| 116 | Hg 39 | −0.0200 0.0000 −0.0001 | 3.51 | 14.442 | 11 |
| 117 | Hg 39 | 0.0031 0.0041 −0.0193 | 0.46 | 5.991 | 10 |
| 118 | Hg 40 | 0.0010 −0.0200 0.0000 | −0.15 | 2.018 | 9 |
| 119 | Hg 40 | −0.0200 0.0000 −0.0001 | 2.24 | 14.422 | 10 |
| 120 | Hg 40 | 0.0031 0.0041 −0.0193 | 1.93 | 5.982 | 11 |
| 121 | Hg 41 | 0.0010 −0.0200 0.0000 | 0.42 | 2.117 | 9 |
| 122 | Hg 41 | −0.0200 0.0000 −0.0001 | 4.51 | 22.835 | 9 |
| 123 | Hg 41 | 0.0031 0.0041 −0.0193 | 0.35 | 1.402 | 11 |
| 124 | Hg 42 | 0.0010 −0.0200 0.0000 | 1.25 | 6.035 | 11 |
| 125 | Hg 42 | −0.0200 0.0000 −0.0001 | 2.13 | 11.855 | 11 |
| 126 | Hg 42 | 0.0031 0.0041 −0.0193 | 1.17 | 4.218 | 9 |
| 127 | Hg 43 | 0.0010 −0.0200 0.0000 | 1.08 | 2.383 | 11 |
| 128 | Hg 43 | −0.0200 0.0000 −0.0001 | 3.01 | 14.051 | 9 |
| 129 | Hg 43 | 0.0031 0.0041 −0.0193 | 0.92 | 4.637 | 9 |
| 130 | Hg 44 | 0.0010 −0.0200 0.0000 | 0.62 | 1.906 | 11 |
| 131 | Hg 44 | −0.0200 0.0000 −0.0001 | 2.98 | 13.904 | 11 |
| 132 | Hg 44 | 0.0031 0.0041 −0.0193 | 1.31 | 5.514 | 11 |
| 133 | Hg 45 | 0.0010 −0.0200 0.0000 | −0.07 | 2.484 | 9 |
| 134 | Hg 45 | −0.0200 0.0000 −0.0001 | 2.60 | 14.081 | 9 |
| 135 | Hg 45 | 0.0031 0.0041 −0.0193 | 0.93 | 4.697 | 11 |
| 136 | Cl 1 | −0.0010 0.0200 −0.0000 | 0.66 | 2.894 | 11 |
| 137 | Cl 1 | 0.0200 −0.0000 0.0001 | 0.96 | 1.838 | 11 |
| 138 | Cl 1 | −0.0031 −0.0041 0.0193 | 0.19 | 2.967 | 11 |
| 139 | Cl 2 | −0.0010 0.0200 −0.0000 | 0.72 | 3.577 | 9 |
| 140 | Cl 2 | 0.0200 −0.0000 0.0001 | 0.27 | 1.323 | 11 |
| 141 | Cl 2 | −0.0031 −0.0041 0.0193 | 0.39 | 1.977 | 11 |
| 142 | Cl 3 | −0.0010 0.0200 −0.0000 | 1.24 | 7.072 | 11 |
| 143 | Cl 3 | 0.0200 −0.0000 0.0001 | 1.43 | 5.601 | 11 |
| 144 | Cl 3 | −0.0031 −0.0041 0.0193 | 1.11 | 2.636 | 11 |
| 145 | Cl 4 | −0.0010 0.0200 −0.0000 | 1.33 | 1.454 | 9 |
| 146 | Cl 4 | 0.0200 −0.0000 0.0001 | 1.12 | 7.486 | 9 |
| 147 | Cl 4 | −0.0031 −0.0041 0.0193 | 0.41 | 3.517 | 9 |
| 148 | Cl 5 | −0.0010 0.0200 −0.0000 | 0.60 | 0.934 | 9 |
| 149 | Cl 5 | 0.0200 −0.0000 0.0001 | 1.44 | 7.624 | 9 |
| 150 | Cl 5 | −0.0031 −0.0041 0.0193 | 0.30 | 3.352 | 9 |
| 151 | Cl 6 | −0.0010 0.0200 −0.0000 | 1.37 | 7.079 | 11 |
| 152 | Cl 6 | 0.0200 −0.0000 0.0001 | 1.18 | 5.132 | 11 |
| 153 | Cl 6 | −0.0031 −0.0041 0.0193 | 1.04 | 2.567 | 11 |
| 154 | Cl 7 | −0.0010 0.0200 −0.0000 | −0.69 | 1.547 | 11 |
| 155 | Cl 7 | 0.0200 −0.0000 0.0001 | 1.72 | 7.133 | 11 |
| 156 | Cl 7 | −0.0031 −0.0041 0.0193 | 1.00 | 3.703 | 11 |
| 157 | Cl 8 | −0.0010 0.0200 −0.0000 | 0.67 | 3.220 | 11 |
| 158 | Cl 8 | 0.0200 −0.0000 0.0001 | 1.60 | 6.803 | 9 |
| 159 | Cl 8 | −0.0031 −0.0041 0.0193 | 0.94 | 3.630 | 11 |
| 160 | Cl 9 | −0.0010 0.0200 −0.0000 | 0.90 | 3.374 | 11 |
| 161 | Cl 9 | 0.0200 −0.0000 0.0001 | 1.19 | 6.677 | 11 |
| 162 | Cl 9 | −0.0031 −0.0041 0.0193 | 0.99 | 3.384 | 10 |
| 163 | Cl 10 | −0.0010 0.0200 −0.0000 | 0.44 | 3.383 | 9 |
| 164 | Cl 10 | 0.0200 −0.0000 0.0001 | 1.57 | 6.846 | 9 |
| 165 | Cl 10 | −0.0031 −0.0041 0.0193 | 0.37 | 3.404 | 10 |
| 166 | Cl 11 | −0.0010 0.0200 −0.0000 | 0.63 | 3.186 | 11 |
| 167 | Cl 11 | 0.0200 −0.0000 0.0001 | 1.21 | 7.092 | 11 |
| 168 | Cl 11 | −0.0031 −0.0041 0.0193 | 0.48 | 3.571 | 11 |
| 169 | Cl 12 | −0.0010 0.0200 −0.0000 | 0.50 | 2.943 | 11 |
| 170 | Cl 12 | 0.0200 −0.0000 0.0001 | −0.21 | 1.862 | 11 |
| 171 | Cl 12 | −0.0031 −0.0041 0.0193 | 1.02 | 2.873 | 11 |
| 172 | Cl 13 | −0.0010 0.0200 −0.0000 | 0.96 | 1.913 | 9 |
| 173 | Cl 13 | 0.0200 −0.0000 0.0001 | 1.57 | 8.015 | 11 |
| 174 | Cl 13 | −0.0031 −0.0041 0.0193 | 0.19 | 2.268 | 10 |
| 175 | Cl 14 | −0.0010 0.0200 −0.0000 | 0.31 | 2.149 | 9 |
| 176 | Cl 14 | 0.0200 −0.0000 0.0001 | 1.33 | 12.309 | 11 |
| 177 | Cl 14 | −0.0031 −0.0041 0.0193 | 0.36 | 1.157 | 11 |
| 178 | Cl 15 | −0.0010 0.0200 −0.0000 | 0.83 | 2.472 | 11 |
| 179 | Cl 15 | 0.0200 −0.0000 0.0001 | 1.69 | 8.206 | 11 |
| 180 | Cl 15 | −0.0031 −0.0041 0.0193 | 0.31 | 2.823 | 9 |
| 181 | Cl 16 | −0.0010 0.0200 −0.0000 | 0.58 | 2.157 | 11 |
| 182 | Cl 16 | 0.0200 −0.0000 0.0001 | 3.36 | 11.319 | 11 |
| 183 | Cl 16 | −0.0031 −0.0041 0.0193 | 0.13 | 1.042 | 11 |
| 184 | Cl 17 | −0.0010 0.0200 −0.0000 | 0.86 | 2.225 | 11 |
| 185 | Cl 17 | 0.0200 −0.0000 0.0001 | 2.13 | 7.200 | 10 |
| 186 | Cl 17 | −0.0031 −0.0041 0.0193 | 0.80 | 3.767 | 11 |
| 187 | Cl 18 | −0.0010 0.0200 −0.0000 | −0.69 | 1.513 | 11 |
| 188 | Cl 18 | 0.0200 −0.0000 0.0001 | 1.80 | 7.123 | 11 |
| 189 | Cl 18 | −0.0031 −0.0041 0.0193 | 0.98 | 3.483 | 11 |
| 190 | Cl 19 | −0.0010 0.0200 −0.0000 | −0.07 | 2.321 | 11 |
| 191 | Cl 19 | 0.0200 −0.0000 0.0001 | −0.22 | 1.516 | 11 |
| 192 | Cl 19 | −0.0031 −0.0041 0.0193 | 1.16 | 2.038 | 9 |
| 193 | Cl 20 | −0.0010 0.0200 −0.0000 | 1.66 | 7.463 | 9 |
| 194 | Cl 20 | 0.0200 −0.0000 0.0001 | 0.88 | 5.769 | 11 |
| 195 | Cl 20 | −0.0031 −0.0041 0.0193 | −0.06 | 2.556 | 10 |
| 196 | Cl 21 | −0.0010 0.0200 −0.0000 | 0.96 | 2.167 | 9 |
| 197 | Cl 21 | 0.0200 −0.0000 0.0001 | 0.84 | 1.553 | 11 |
| 198 | Cl 21 | −0.0031 −0.0041 0.0193 | −0.38 | 1.954 | 9 |
| 199 | Cl 22 | −0.0010 0.0200 −0.0000 | 0.03 | 2.287 | 9 |
| 200 | Cl 22 | 0.0200 −0.0000 0.0001 | 0.85 | 7.565 | 9 |
| 201 | Cl 22 | −0.0031 −0.0041 0.0193 | 0.72 | 3.771 | 11 |
| 202 | Cl 23 | −0.0010 0.0200 −0.0000 | 1.32 | 1.544 | 11 |
| 203 | Cl 23 | 0.0200 −0.0000 0.0001 | 1.13 | 7.496 | 11 |
| 204 | Cl 23 | −0.0031 −0.0041 0.0193 | 0.49 | 3.589 | 9 |
| 205 | Cl 24 | −0.0010 0.0200 −0.0000 | 1.53 | 7.451 | 9 |
| 206 | Cl 24 | 0.0200 −0.0000 0.0001 | 0.90 | 5.285 | 10 |
| 207 | Cl 24 | −0.0031 −0.0041 0.0193 | −0.02 | 2.562 | 11 |
| 208 | Cl 25 | −0.0010 0.0200 −0.0000 | −0.23 | 0.970 | 11 |
| 209 | Cl 25 | 0.0200 −0.0000 0.0001 | 1.51 | 7.210 | 9 |
| 210 | Cl 25 | −0.0031 −0.0041 0.0193 | 1.03 | 3.319 | 11 |
| 211 | Cl 26 | −0.0010 0.0200 −0.0000 | −0.18 | 1.944 | 11 |
| 212 | Cl 26 | 0.0200 −0.0000 0.0001 | 1.51 | 7.523 | 11 |
| 213 | Cl 26 | −0.0031 −0.0041 0.0193 | 0.76 | 2.379 | 11 |
| 214 | Cl 27 | −0.0010 0.0200 −0.0000 | 0.16 | 2.573 | 9 |
| 215 | Cl 27 | 0.0200 −0.0000 0.0001 | 1.49 | 7.792 | 11 |
| 216 | Cl 27 | −0.0031 −0.0041 0.0193 | 0.86 | 2.968 | 11 |
| 217 | K 28 | −0.0010 0.0200 −0.0000 | 0.40 | 2.082 | 9 |
| 218 | K 28 | 0.0200 −0.0000 0.0001 | 0.06 | 1.236 | 10 |
| 219 | K 28 | −0.0031 −0.0041 0.0193 | 0.12 | 1.659 | 11 |
| 220 | K 29 | −0.0010 0.0200 −0.0000 | 0.43 | 2.096 | 9 |
| 221 | K 29 | 0.0200 −0.0000 0.0001 | 0.44 | 1.240 | 10 |
| 222 | K 29 | −0.0031 −0.0041 0.0193 | 0.54 | 1.637 | 11 |
| 223 | K 30 | −0.0010 0.0200 −0.0000 | 0.29 | 1.636 | 10 |
| 224 | K 30 | 0.0200 −0.0000 0.0001 | 0.09 | 1.363 | 9 |
| 225 | K 30 | −0.0031 −0.0041 0.0193 | 0.17 | 1.874 | 10 |
| 226 | K 31 | −0.0010 0.0200 −0.0000 | 0.36 | 1.619 | 10 |
| 227 | K 31 | 0.0200 −0.0000 0.0001 | 0.46 | 1.371 | 11 |
| 228 | K 31 | −0.0031 −0.0041 0.0193 | 0.56 | 1.872 | 10 |
| 229 | Cs 32 | −0.0010 0.0200 −0.0000 | 0.27 | 1.407 | 10 |
| 230 | Cs 32 | 0.0200 −0.0000 0.0001 | 0.36 | 1.744 | 10 |
| 231 | Cs 32 | −0.0031 −0.0041 0.0193 | 0.69 | 3.418 | 9 |
| 232 | Cs 33 | −0.0010 0.0200 −0.0000 | 0.31 | 1.507 | 9 |
| 233 | Cs 33 | 0.0200 −0.0000 0.0001 | 0.44 | 1.727 | 11 |
| 234 | Cs 33 | −0.0031 −0.0041 0.0193 | 0.44 | 1.922 | 11 |
| 235 | Cs 34 | −0.0010 0.0200 −0.0000 | 0.30 | 1.524 | 10 |
| 236 | Cs 34 | 0.0200 −0.0000 0.0001 | 0.25 | 1.720 | 11 |
| 237 | Cs 34 | −0.0031 −0.0041 0.0193 | 0.33 | 1.920 | 9 |
| 238 | Au 35 | −0.0010 0.0200 −0.0000 | 2.50 | 12.883 | 11 |
| 239 | Au 35 | 0.0200 −0.0000 0.0001 | 2.09 | 9.944 | 10 |
| 240 | Au 35 | −0.0031 −0.0041 0.0193 | 0.98 | 4.768 | 11 |
| 241 | Au 36 | −0.0010 0.0200 −0.0000 | 2.61 | 12.853 | 9 |
| 242 | Au 36 | 0.0200 −0.0000 0.0001 | 1.86 | 10.000 | 11 |
| 243 | Au 36 | −0.0031 −0.0041 0.0193 | 0.98 | 4.800 | 10 |
| 244 | Hg 37 | −0.0010 0.0200 −0.0000 | 1.24 | 6.031 | 10 |
| 245 | Hg 37 | 0.0200 −0.0000 0.0001 | 2.07 | 11.789 | 9 |
| 246 | Hg 37 | −0.0031 −0.0041 0.0193 | 1.21 | 4.100 | 9 |
| 247 | Hg 38 | −0.0010 0.0200 −0.0000 | 0.59 | 1.829 | 10 |
| 248 | Hg 38 | 0.0200 −0.0000 0.0001 | 3.05 | 13.855 | 9 |
| 249 | Hg 38 | −0.0031 −0.0041 0.0193 | 1.28 | 5.560 | 11 |
| 250 | Hg 39 | −0.0010 0.0200 −0.0000 | −0.15 | 2.073 | 9 |
| 251 | Hg 39 | 0.0200 −0.0000 0.0001 | 2.26 | 14.377 | 9 |
| 252 | Hg 39 | −0.0031 −0.0041 0.0193 | 1.95 | 5.990 | 10 |
| 253 | Hg 40 | −0.0010 0.0200 −0.0000 | 0.95 | 2.003 | 11 |
| 254 | Hg 40 | 0.0200 −0.0000 0.0001 | 3.51 | 14.371 | 9 |
| 255 | Hg 40 | −0.0031 −0.0041 0.0193 | 0.45 | 5.897 | 10 |
| 256 | Hg 41 | −0.0010 0.0200 −0.0000 | 0.40 | 2.028 | 11 |
| 257 | Hg 41 | 0.0200 −0.0000 0.0001 | 4.59 | 22.726 | 10 |
| 258 | Hg 41 | −0.0031 −0.0041 0.0193 | 0.21 | 1.346 | 9 |
| 259 | Hg 42 | −0.0010 0.0200 −0.0000 | 1.18 | 6.052 | 10 |
| 260 | Hg 42 | 0.0200 −0.0000 0.0001 | 2.58 | 11.676 | 10 |
| 261 | Hg 42 | −0.0031 −0.0041 0.0193 | 0.51 | 4.150 | 11 |
| 262 | Hg 43 | −0.0010 0.0200 −0.0000 | −0.14 | 2.383 | 9 |
| 263 | Hg 43 | 0.0200 −0.0000 0.0001 | 2.63 | 14.119 | 11 |
| 264 | Hg 43 | −0.0031 −0.0041 0.0193 | 0.96 | 4.717 | 10 |
| 265 | Hg 44 | −0.0010 0.0200 −0.0000 | 0.16 | 1.980 | 9 |
| 266 | Hg 44 | 0.0200 −0.0000 0.0001 | 2.57 | 13.864 | 11 |
| 267 | Hg 44 | −0.0031 −0.0041 0.0193 | 0.92 | 5.630 | 11 |
| 268 | Hg 45 | −0.0010 0.0200 −0.0000 | 1.03 | 2.365 | 11 |
| 269 | Hg 45 | 0.0200 −0.0000 0.0001 | 3.01 | 14.000 | 10 |
| 270 | Hg 45 | −0.0031 −0.0041 0.0193 | 0.91 | 4.515 | 10 |

## The run that the report quotes

```
DAV:   3    -0.859825862678E+03   -0.67334E-02   -0.17561E-01  1080   0.206E+00    0.170E+00
DAV:   4    -0.859824877714E+03    0.98496E-03   -0.22006E-02   976   0.998E-01    0.753E-01
DAV:   5    -0.859825418993E+03   -0.54128E-03   -0.75134E-03  1056   0.344E-01    0.271E-01
DAV:   6    -0.859825180224E+03    0.23877E-03   -0.15213E-03  1000   0.320E-01    0.106E-01
DAV:   7    -0.859825190394E+03   -0.10170E-04   -0.31479E-04   912   0.719E-02    0.602E-02
DAV:   8    -0.859825204609E+03   -0.14215E-04   -0.49910E-05   944   0.410E-02    0.139E-02
DAV:   9    -0.859825205140E+03   -0.53157E-06   -0.88167E-06   608   0.150E-02
   1 F= -.85982521E+03 E0= -.85982521E+03  d E =-.106074E-45
```

```
  FREE ENERGIE OF THE ION-ELECTRON SYSTEM (eV)
  ---------------------------------------------------
  free  energy   TOTEN  =      -859.82520514 eV

  energy  without entropy=     -859.82520514  energy(sigma->0) =     -859.82520514
 POSITION                                       TOTAL-FORCE (eV/Angst)
 -----------------------------------------------------------------------------------
      0.49982     -0.78010     -7.63126        -0.031725     -0.005152      0.015178
     -3.16354     -5.52893    -14.35740        -0.000413     -0.000278      0.001274
     -5.07489     -3.38041    -10.29191        -0.013880      0.009857     -0.031163
     -0.88994     -3.99454     -9.29977         0.015824     -0.051932      0.007200
      2.03780      2.64099    -13.40577         0.002930     -0.021962      0.014353
     -0.85604     -7.36227     -3.49191        -0.007423      0.002991     -0.028529
     -2.93855     -6.35833    -10.65628        -0.011156      0.048666     -0.003334
     -0.99163     -3.38709     -2.19406        -0.011047     -0.002831     -0.012197
     -5.17170      0.50577     -8.61592         0.010367     -0.010902     -0.017423
     -4.07112     -5.64620     -4.78625        -0.008793      0.011870      0.017870
      0.95443     -1.76477    -11.14769         0.009700      0.001606      0.012949
     -0.53765     -4.37756     -5.70958         0.027396      0.005232     -0.014224
     -3.04425     -1.87520     -6.61802         0.000204     -0.026812      0.006525
     -2.00589     -7.53170     -7.20108        -0.178482     -0.030214     -0.050823
     -7.97922     -6.11838     -0.17992        -0.004433     -0.015730      0.009188
     -6.78450     -6.77085     -6.17860        -0.267834     -0.045482     -0.056284
     -1.85553     -2.58404    -12.63174        -0.033324     -0.020952     -0.011826
     -8.35590     -1.13880     -4.10502        -0.019237      0.046864     -0.005976
     -4.88537     -0.23011    -12.47985         0.026297      0.027027     -0.028900
     -4.16830     -1.75720     -3.11055         0.014184     -0.008636      0.030670
     -4.35743     -4.90951     -0.92676        -0.026115     -0.026139      0.030214
     -7.38548     -2.55284     -0.77539         0.032654      0.021803      0.012586
     -5.85679     -7.94363     -2.72257         0.019018     -0.048953      0.005368
      1.26977     -6.95387     -9.82025         0.006577     -0.003354      0.027350
      0.39311     -4.55934    -15.26516        -0.001888      0.022033     -0.015118
     -6.20102     -3.26501     -6.78425         0.000753      0.029189     -0.008120
     -1.26547      0.98129    -13.22301         0.005288      0.016398     -0.009082
     -0.36060     -5.28747    -12.19832         0.009363      0.001160      0.012207
     -8.88612      0.14876     -1.20144        -0.008213     -0.001202     -0.012196
     -5.72649     -0.32578     -5.61380         0.003281      0.006103      0.011461
     -3.51655     -4.81413     -7.78828        -0.014132      0.000717     -0.010992
      1.21693     -0.95664    -14.33868        -0.000415      0.000245     -0.000604
     -7.08290     -4.61667     -3.44974        -0.003764     -0.003354     -0.006814
     -2.16280     -0.52351     -9.95439         0.005384     -0.002257     -0.000048
     -2.72327      0.00297     -3.35761        -0.005411      0.001592     -0.000393
     -6.52069     -5.13973    -10.04332         0.005577     -0.003209      0.000468
     -2.59481     -4.51766     -3.42001         0.013460     -0.000575     -0.016910
     -4.77967     -6.56906    -12.10200        -0.015863     -0.011856     -0.014068
     -3.11574      0.79164    -14.63307         0.030746      0.028634     -0.027333
     -3.65611     -2.68473    -14.10674        -0.032694     -0.028771      0.026579
      0.18940     -7.16136     -6.66152         0.454110      0.072368      0.107578
     -6.65170     -0.61990     -9.98023        -0.013010      0.001326      0.016374
      1.00579     -3.57474     -7.94973         0.014096      0.031055      0.008954
     -4.01399     -7.73429     -1.27863         0.008205      0.011962      0.014374
     -1.04386     -1.58452     -5.38905        -0.006163     -0.028144     -0.006360
 -----------------------------------------------------------------------------------
    total drift:                               -0.001974      0.002137     -0.006873
```

## Frequencies at the wave vectors that the supercell holds, in THz
